# A search for the first reaction for S1: Zr2Si3Se9O

Its self-consistent runs, the preliminary ones and those for corrections included. Energies and band edges depend on the cutoff and k-points, and different programs and functionals share no zero
| Program | Functional | Cutoff (eV) | Cell | Å³/atom | k-points | Energy (eV) | Pressure (GPa) | Largest force (eV/Å) |
| --- | --- | --- | --- | --- | --- | --- | --- | --- |
| VASP | r2scan+rvv10 (spin) | 500 | Si3O6 | 12.652 | 13 | −88.07432 |  | 0.0494 |
| VASP | r2scan+rvv10 | 600 | Si3O6 | 12.206 | 7 | −88.09408 | −0.076 | 0.0245 |
| VASP | r2scan+rvv10 | 600 | Si3O6 | 12.206 | 27 | −88.09413 | −0.070 | 0.0245 |
| VASP | r2scan+rvv10 (spin) | 500 | Si4Se8 | 28.550 | 8 | −154.07810 |  | 0.0555 |
| VASP | r2scan+rvv10 | 600 | Si4Se8 | 26.765 | 6 | −154.13678 | 0.025 | 0.0063 |
| VASP | r2scan+rvv10 | 600 | Si4Se8 | 26.777 | 6 | −154.13683 | −0.001 | 0.0020 |
| VASP | r2scan+rvv10 | 600 | Si4Se8 | 26.777 | 24 | −154.15526 | 0.006 | 0.0141 |
| VASP | r2scan+rvv10 (spin) | 500 | Zr1Se2 | 26.836 | 12 | −57.31565 |  | 0.0464 |
| VASP | r2scan+rvv10 | 600 | Zr1Se2 | 25.829 | 12 | −57.34751 | −0.023 | 0.0011 |
| VASP | r2scan+rvv10 | 600 | Zr1Se2 | 25.829 | 38 | −57.38262 | −0.198 | 0.0181 |
| VASP | r2scan+rvv10 (spin) | 500 | Si2Se4 | 31.674 | 8 | −76.92326 |  | 0.0597 |
| VASP | r2scan+rvv10 | 600 | Si2Se4 | 28.003 | 8 | −76.99636 | 0.027 | 0.0018 |
| VASP | r2scan+rvv10 | 600 | Si2Se4 | 28.027 | 8 | −76.99661 | 0.007 | 0.0023 |
| VASP | r2scan+rvv10 | 600 | Si2Se4 | 28.027 | 27 | −76.99295 | 0.039 | 0.0080 |
| VASP | r2scan+rvv10 (spin) | 500 | Zr2Se6 | 26.051 | 10 | −143.47359 |  | 0.1313 |
| VASP | r2scan+rvv10 | 600 | Zr2Se6 | 24.148 | 10 | −143.61318 | −0.040 | 0.0066 |
| VASP | r2scan+rvv10 | 600 | Zr2Se6 | 24.148 | 46 | −143.61090 | −0.003 | 0.0160 |
| VASP | r2scan+rvv10 | 600 | Zr2Se6 | 24.148 | 39 | −143.61198 | −0.009 | 0.0149 |
